# A shear to the peak of the stress for F1-1: Y3Ga5B8O24

Its self-consistent runs. A gap that is reported also takes in k-points off these meshes
| Program | Functional | Cutoff (eV) | Cell | Å³/atom | k-points | Energy (eV) | Band edges on its mesh (eV) | Pressure (GPa) | Largest force (eV/Å) |
| --- | --- | --- | --- | --- | --- | --- | --- | --- | --- |
| Our DFT code | r2scan+rvv10 | 500 | Y3Ga5B8O24 | 9.689 | 26 | −45457.55438 | 6.9303 12.0146 | −0.757 | 0.0006 |
| Our DFT code | r2scan+rvv10 | 500 | Y3Ga5B8O24 | 9.786 | 26 | −45457.50653 | 6.8087 11.7956 | −2.534 | 0.0020 |
| Our DFT code | r2scan+rvv10 | 500 | Y3Ga5B8O24 | 9.786 | 26 | −45457.49506 | 6.7887 11.7733 | −2.791 | 0.0012 |
| Our DFT code | r2scan+rvv10 | 500 | Y3Ga5B8O24 | 9.786 | 26 | −45457.49813 | 6.8104 11.7782 | −2.453 | 0.0006 |
| Our DFT code | r2scan+rvv10 | 500 | Y3Ga5B8O24 | 9.689 | 26 | −45457.54380 | 6.9268 12.0271 | −0.707 | 0.0008 |
| Our DFT code | r2scan+rvv10 | 500 | Y3Ga5B8O24 | 9.689 | 26 | −45457.54348 | 6.9337 12.0175 | −0.743 | 0.0012 |
| Our DFT code | r2scan+rvv10 | 500 | Y3Ga5B8O24 | 9.648 | 26 | −45457.55870 | 6.9834 12.1157 | 0.033 | 0.0014 |
| Our DFT code | r2scan+rvv10 | 500 | Y3Ga5B8O24 | 9.650 | 26 | −45457.55872 | 6.9813 12.1111 | 0.001 | 0.0014 |
| Our DFT code | r2scan+rvv10 | 500 | Y3Ga5B8O24 | 9.533 | 26 | −45457.31722 | 7.1494 12.3570 | 1.311 | 0.0010 |
| Our DFT code | r2scan+rvv10 | 500 | Y3Ga5B8O24 | 9.602 | 26 | −45457.32835 | 7.0528 12.1819 | −0.126 | 0.0020 |
| Our DFT code | r2scan+rvv10 | 500 | Y3Ga5B8O24 | 9.596 | 26 | −45457.32857 | 7.0609 12.1976 | −0.001 | 0.0011 |
| Our DFT code | r2scan+rvv10 | 500 | Y3Ga5B8O24 | 9.525 | 26 | −45456.58498 | 7.1917 12.2725 | 0.044 | 0.0013 |
| Our DFT code | r2scan+rvv10 | 500 | Y3Ga5B8O24 | 9.527 | 26 | −45456.58252 | 7.1881 12.2649 | 0.025 | 0.0041 |
| Our DFT code | r2scan+rvv10 | 500 | Y3Ga5B8O24 | 9.458 | 26 | −45455.34374 | 7.4990 12.3021 | 0.263 | 0.0015 |
| Our DFT code | r2scan+rvv10 | 500 | Y3Ga5B8O24 | 9.472 | 26 | −45455.34387 | 7.4842 12.2683 | 0.029 | 0.0044 |
| Our DFT code | r2scan+rvv10 | 500 | Y3Ga5B8O24 | 9.418 | 26 | −45453.65539 | 7.9747 12.2770 | 0.643 | 0.0051 |
| Our DFT code | r2scan+rvv10 | 500 | Y3Ga5B8O24 | 9.461 | 26 | −45453.67294 | 7.9558 12.1954 | 0.191 | 0.0052 |
| Our DFT code | r2scan+rvv10 | 500 | Y3Ga5B8O24 | 9.479 | 26 | −45453.68119 | 7.9494 12.1603 | 0.011 | 0.0104 |
| Our DFT code | r2scan+rvv10 | 500 | Y3Ga5B8O24 | 9.485 | 26 | −45451.88963 | 8.4524 12.1137 | 2.884 | 0.0052 |
| Our DFT code | r2scan+rvv10 | 500 | Y3Ga5B8O24 | 9.767 | 26 | −45452.26098 | 7.9111 11.6412 | 1.511 | 0.0087 |
| Our DFT code | r2scan+rvv10 | 500 | Y3Ga5B8O24 | 10.011 | 26 | −45452.35021 | 7.4452 11.2441 | 0.022 | 0.0050 |
| Our DFT code | r2scan+rvv10 | 500 | Y3Ga5B8O24 | 10.025 | 26 | −45452.33576 | 7.4272 11.2209 | −0.063 | 0.0030 |
| Our DFT code | r2scan+rvv10 | 500 | Y3Ga5B8O24 | 10.040 | 26 | −45452.32005 | 7.3965 11.2010 | −0.008 | 0.0032 |
| Our DFT code | r2scan+rvv10 | 500 | Y3Ga5B8O24 | 9.476 | 26 | −45454.55716 | 7.6734 12.2062 | −0.197 | 0.0035 |
| Our DFT code | r2scan+rvv10 | 500 | Y3Ga5B8O24 | 9.463 | 26 | −45454.55453 | 7.6839 12.2323 | −0.020 | 0.0023 |
| Our DFT code | r2scan+rvv10 | 500 | Y3Ga5B8O24 | 9.482 | 26 | −45452.77163 | 8.2741 12.1343 | 1.165 | 0.0025 |
| Our DFT code | r2scan+rvv10 | 500 | Y3Ga5B8O24 | 9.599 | 26 | −45452.87679 | 8.1671 11.9281 | 1.029 | 0.0067 |
| Our DFT code | r2scan+rvv10 | 500 | Y3Ga5B8O24 | 9.888 | 26 | −45453.00914 | 7.6725 11.4537 | 0.143 | 0.0049 |
| Our DFT code | r2scan+rvv10 | 500 | Y3Ga5B8O24 | 9.865 | 26 | −45452.99362 | 7.7326 11.4848 | 0.091 | 0.0052 |
| Our DFT code | r2scan+rvv10 | 500 | Y3Ga5B8O24 | 9.892 | 26 | −45452.98838 | 7.6854 11.4416 | −0.002 | 0.0031 |
| Our DFT code | r2scan+rvv10 | 500 | Y3Ga5B8O24 | 9.471 | 26 | −45454.12643 | 7.8007 12.1928 | −0.100 | 0.0045 |
| Our DFT code | r2scan+rvv10 | 500 | Y3Ga5B8O24 | 9.487 | 26 | −45453.22931 | 8.1155 12.1361 | 0.414 | 0.0105 |
| Our DFT code | r2scan+rvv10 | 500 | Y3Ga5B8O24 | 9.530 | 26 | −45453.25324 | 8.1060 12.0568 | 0.251 | 0.0033 |
| Our DFT code | r2scan+rvv10 | 500 | Y3Ga5B8O24 | 9.586 | 26 | −45453.27540 | 8.0863 11.9560 | 0.178 | 0.0023 |
| Our DFT code | r2scan+rvv10 | 500 | Y3Ga5B8O24 | 9.746 | 26 | −45453.32513 | 7.9053 11.6850 | 0.116 | 0.0104 |
| Our DFT code | r2scan+rvv10 | 500 | Y3Ga5B8O24 | 9.784 | 26 | −45453.32392 | 7.8532 11.6218 | −0.007 | 0.0073 |
| Our DFT code | r2scan+rvv10 | 500 | Y3Ga5B8O24 | 9.763 | 26 | −45453.31080 | 7.8917 11.6550 | 0.005 | 0.0068 |
| Our DFT code | r2scan+rvv10 | 500 | Y3Ga5B8O24 | 9.778 | 26 | −45453.31850 | 7.8643 11.6325 | 0.005 | 0.0041 |
